# Phonons of S667 in DFT: Li2Pb3XeO9

Calculated with VASP (r²SCAN+rVV10) and phonopy.

## The displacements

| Run | Atom | Displacement (Å) | Energy above the undisplaced cell (meV) | Restoring force over displacement (eV/Å²) | Electronic steps |
| --- | --- | --- | --- | --- | --- |
| 1 | Li 1 | 0.0074 −0.0185 0.0007 | 1.10 | 5.335 | 27 |
| 2 | Li 1 | −0.0200 0.0000 −0.0006 | 0.81 | 3.961 | 27 |
| 3 | Li 1 | −0.0039 0.0005 −0.0196 | 1.20 | 5.254 | 24 |
| 4 | Li 3 | 0.0074 −0.0185 0.0007 | 0.53 | 2.178 | 26 |
| 5 | Li 3 | −0.0200 0.0000 −0.0006 | 0.50 | 4.548 | 27 |
| 6 | Li 3 | −0.0039 0.0005 −0.0196 | 0.93 | 5.275 | 27 |
| 7 | Li 5 | 0.0074 −0.0185 0.0007 | 0.55 | 1.757 | 27 |
| 8 | Li 5 | −0.0200 0.0000 −0.0006 | 1.07 | 4.463 | 26 |
| 9 | Li 5 | −0.0039 0.0005 −0.0196 | 0.70 | 3.348 | 27 |
| 10 | Li 7 | 0.0074 −0.0185 0.0007 | 0.94 | 5.692 | 27 |
| 11 | Li 7 | −0.0200 0.0000 −0.0006 | 0.80 | 3.784 | 27 |
| 12 | Li 7 | −0.0039 0.0005 −0.0196 | 0.88 | 4.403 | 27 |
| 13 | O 9 | 0.0074 −0.0185 0.0007 | 1.71 | 8.290 | 27 |
| 14 | O 9 | −0.0200 0.0000 −0.0006 | 0.99 | 5.118 | 24 |
| 15 | O 9 | −0.0039 0.0005 −0.0196 | 1.89 | 10.428 | 24 |
| 16 | O 11 | 0.0074 −0.0185 0.0007 | 1.61 | 8.114 | 27 |
| 17 | O 11 | −0.0200 0.0000 −0.0006 | 1.09 | 5.310 | 27 |
| 18 | O 11 | −0.0039 0.0005 −0.0196 | 2.14 | 10.007 | 27 |
| 19 | O 13 | 0.0074 −0.0185 0.0007 | 0.85 | 4.558 | 27 |
| 20 | O 13 | −0.0200 0.0000 −0.0006 | 2.32 | 11.902 | 24 |
| 21 | O 13 | −0.0039 0.0005 −0.0196 | 1.79 | 9.242 | 27 |
| 22 | O 15 | 0.0074 −0.0185 0.0007 | 0.92 | 4.676 | 27 |
| 23 | O 15 | −0.0200 0.0000 −0.0006 | 2.18 | 10.670 | 27 |
| 24 | O 15 | −0.0039 0.0005 −0.0196 | 1.47 | 7.818 | 27 |
| 25 | O 17 | 0.0074 −0.0185 0.0007 | 0.47 | 1.384 | 24 |
| 26 | O 17 | −0.0200 0.0000 −0.0006 | 0.15 | 1.336 | 27 |
| 27 | O 17 | −0.0039 0.0005 −0.0196 | 13.08 | 66.291 | 27 |
| 28 | O 19 | 0.0074 −0.0185 0.0007 | 11.94 | 59.322 | 25 |
| 29 | O 19 | −0.0200 0.0000 −0.0006 | 0.20 | 0.837 | 27 |
| 30 | O 19 | −0.0039 0.0005 −0.0196 | 0.99 | 4.770 | 40 |
| 31 | O 21 | 0.0074 −0.0185 0.0007 | 10.37 | 52.297 | 25 |
| 32 | O 21 | −0.0200 0.0000 −0.0006 | 0.20 | 0.620 | 27 |
| 33 | O 21 | −0.0039 0.0005 −0.0196 | 1.10 | 5.222 | 40 |
| 34 | O 23 | 0.0074 −0.0185 0.0007 | 0.21 | 2.029 | 27 |
| 35 | O 23 | −0.0200 0.0000 −0.0006 | 0.43 | 1.570 | 24 |
| 36 | O 23 | −0.0039 0.0005 −0.0196 | 15.83 | 77.957 | 27 |
| 37 | O 25 | 0.0074 −0.0185 0.0007 | 3.42 | 16.981 | 24 |
| 38 | O 25 | −0.0200 0.0000 −0.0006 | 1.39 | 6.637 | 27 |
| 39 | O 25 | −0.0039 0.0005 −0.0196 | 1.47 | 6.930 | 27 |
| 40 | O 27 | 0.0074 −0.0185 0.0007 | 1.60 | 8.196 | 27 |
| 41 | O 27 | −0.0200 0.0000 −0.0006 | 1.48 | 7.677 | 24 |
| 42 | O 27 | −0.0039 0.0005 −0.0196 | 2.09 | 10.790 | 26 |
| 43 | O 29 | 0.0074 −0.0185 0.0007 | 1.76 | 8.308 | 27 |
| 44 | O 29 | −0.0200 0.0000 −0.0006 | 1.66 | 8.057 | 27 |
| 45 | O 29 | −0.0039 0.0005 −0.0196 | 2.16 | 10.622 | 27 |
| 46 | O 31 | 0.0074 −0.0185 0.0007 | 0.97 | 4.697 | 27 |
| 47 | O 31 | −0.0200 0.0000 −0.0006 | 2.13 | 10.921 | 27 |
| 48 | O 31 | −0.0039 0.0005 −0.0196 | 1.55 | 7.389 | 27 |
| 49 | O 33 | 0.0074 −0.0185 0.0007 | 1.02 | 4.748 | 27 |
| 50 | O 33 | −0.0200 0.0000 −0.0006 | 2.34 | 11.287 | 27 |
| 51 | O 33 | −0.0039 0.0005 −0.0196 | 1.82 | 9.032 | 27 |
| 52 | O 35 | 0.0074 −0.0185 0.0007 | 8.49 | 44.064 | 40 |
| 53 | O 35 | −0.0200 0.0000 −0.0006 | 0.43 | 1.383 | 27 |
| 54 | O 35 | −0.0039 0.0005 −0.0196 | 5.19 | 25.805 | 40 |
| 55 | O 37 | 0.0074 −0.0185 0.0007 | 0.85 | 4.568 | 24 |
| 56 | O 37 | −0.0200 0.0000 −0.0006 | 0.95 | 4.535 | 27 |
| 57 | O 37 | −0.0039 0.0005 −0.0196 | 11.32 | 56.521 | 40 |
| 58 | O 39 | 0.0074 −0.0185 0.0007 | 0.92 | 4.095 | 27 |
| 59 | O 39 | −0.0200 0.0000 −0.0006 | 0.91 | 4.301 | 40 |
| 60 | O 39 | −0.0039 0.0005 −0.0196 | 9.84 | 49.293 | 40 |
| 61 | O 41 | 0.0074 −0.0185 0.0007 | 8.16 | 39.078 | 24 |
| 62 | O 41 | −0.0200 0.0000 −0.0006 | 0.12 | 1.518 | 24 |
| 63 | O 41 | −0.0039 0.0005 −0.0196 | 5.60 | 28.361 | 40 |
| 64 | O 43 | 0.0074 −0.0185 0.0007 | 3.29 | 16.718 | 27 |
| 65 | O 43 | −0.0200 0.0000 −0.0006 | 1.26 | 6.552 | 27 |
| 66 | O 43 | −0.0039 0.0005 −0.0196 | 1.44 | 7.357 | 27 |
| 67 | Xe 45 | 0.0074 −0.0185 0.0007 | 0.12 | 0.477 | 27 |
| 68 | Xe 45 | −0.0200 0.0000 −0.0006 | 0.16 | 0.699 | 27 |
| 69 | Xe 45 | −0.0039 0.0005 −0.0196 | 0.11 | 0.612 | 27 |
| 70 | Xe 47 | 0.0074 −0.0185 0.0007 | 0.18 | 0.758 | 27 |
| 71 | Xe 47 | −0.0200 0.0000 −0.0006 | 0.12 | 0.316 | 27 |
| 72 | Xe 47 | −0.0039 0.0005 −0.0196 | 0.01 | 0.609 | 27 |
| 73 | Pb 49 | 0.0074 −0.0185 0.0007 | 4.07 | 20.106 | 27 |
| 74 | Pb 49 | −0.0200 0.0000 −0.0006 | 4.13 | 20.544 | 27 |
| 75 | Pb 49 | −0.0039 0.0005 −0.0196 | 4.47 | 22.445 | 27 |
| 76 | Pb 51 | 0.0074 −0.0185 0.0007 | 2.06 | 10.680 | 27 |
| 77 | Pb 51 | −0.0200 0.0000 −0.0006 | 1.40 | 6.960 | 27 |
| 78 | Pb 51 | −0.0039 0.0005 −0.0196 | 2.76 | 14.240 | 27 |
| 79 | Pb 53 | 0.0074 −0.0185 0.0007 | 1.19 | 5.885 | 27 |
| 80 | Pb 53 | −0.0200 0.0000 −0.0006 | 1.36 | 7.137 | 27 |
| 81 | Pb 53 | −0.0039 0.0005 −0.0196 | 2.60 | 12.744 | 27 |
| 82 | Pb 55 | 0.0074 −0.0185 0.0007 | 3.81 | 19.054 | 27 |
| 83 | Pb 55 | −0.0200 0.0000 −0.0006 | 5.04 | 25.096 | 27 |
| 84 | Pb 55 | −0.0039 0.0005 −0.0196 | 3.47 | 17.314 | 27 |
| 85 | Pb 57 | 0.0074 −0.0185 0.0007 | 1.08 | 5.367 | 27 |
| 86 | Pb 57 | −0.0200 0.0000 −0.0006 | 1.46 | 7.004 | 27 |
| 87 | Pb 57 | −0.0039 0.0005 −0.0196 | 2.41 | 12.493 | 27 |
| 88 | Pb 59 | 0.0074 −0.0185 0.0007 | 2.18 | 10.863 | 27 |
| 89 | Pb 59 | −0.0200 0.0000 −0.0006 | 1.42 | 6.927 | 27 |
| 90 | Pb 59 | −0.0039 0.0005 −0.0196 | 2.98 | 13.946 | 27 |
| 91 | Li 1 | −0.0074 0.0185 −0.0007 | 1.28 | 5.555 | 24 |
| 92 | Li 1 | 0.0200 −0.0000 0.0006 | 1.02 | 4.122 | 27 |
| 93 | Li 1 | 0.0039 −0.0005 0.0196 | 0.87 | 4.964 | 27 |
| 94 | Li 3 | −0.0074 0.0185 −0.0007 | 0.50 | 2.700 | 27 |
| 95 | Li 3 | 0.0200 −0.0000 0.0006 | 0.78 | 3.113 | 27 |
| 96 | Li 3 | 0.0039 −0.0005 0.0196 | 0.86 | 2.753 | 27 |
| 97 | Li 5 | −0.0074 0.0185 −0.0007 | 0.44 | 3.017 | 27 |
| 98 | Li 5 | 0.0200 −0.0000 0.0006 | 0.91 | 3.442 | 27 |
| 99 | Li 5 | 0.0039 −0.0005 0.0196 | 1.09 | 4.949 | 27 |
| 100 | Li 7 | −0.0074 0.0185 −0.0007 | 1.03 | 5.498 | 27 |
| 101 | Li 7 | 0.0200 −0.0000 0.0006 | 0.80 | 4.190 | 27 |
| 102 | Li 7 | 0.0039 −0.0005 0.0196 | 1.14 | 5.492 | 27 |
| 103 | O 9 | −0.0074 0.0185 −0.0007 | 1.63 | 8.369 | 27 |
| 104 | O 9 | 0.0200 −0.0000 0.0006 | 1.08 | 5.181 | 27 |
| 105 | O 9 | 0.0039 −0.0005 0.0196 | 2.15 | 9.797 | 27 |
| 106 | O 11 | −0.0074 0.0185 −0.0007 | 1.62 | 8.027 | 27 |
| 107 | O 11 | 0.0200 −0.0000 0.0006 | 1.03 | 5.280 | 27 |
| 108 | O 11 | 0.0039 −0.0005 0.0196 | 2.02 | 10.650 | 27 |
| 109 | O 13 | −0.0074 0.0185 −0.0007 | 1.02 | 4.736 | 27 |
| 110 | O 13 | 0.0200 −0.0000 0.0006 | 2.37 | 11.466 | 27 |
| 111 | O 13 | 0.0039 −0.0005 0.0196 | 1.90 | 9.192 | 27 |
| 112 | O 15 | −0.0074 0.0185 −0.0007 | 0.99 | 4.822 | 27 |
| 113 | O 15 | 0.0200 −0.0000 0.0006 | 2.13 | 10.870 | 27 |
| 114 | O 15 | 0.0039 −0.0005 0.0196 | 1.59 | 7.617 | 27 |
| 115 | O 17 | −0.0074 0.0185 −0.0007 | 0.18 | 1.764 | 27 |
| 116 | O 17 | 0.0200 −0.0000 0.0006 | 0.33 | 1.009 | 24 |
| 117 | O 17 | 0.0039 −0.0005 0.0196 | 15.64 | 77.543 | 27 |
| 118 | O 19 | −0.0074 0.0185 −0.0007 | 10.40 | 52.363 | 25 |
| 119 | O 19 | 0.0200 −0.0000 0.0006 | 0.18 | 0.950 | 27 |
| 120 | O 19 | 0.0039 −0.0005 0.0196 | 1.05 | 5.375 | 40 |
| 121 | O 21 | −0.0074 0.0185 −0.0007 | 11.94 | 59.241 | 25 |
| 122 | O 21 | 0.0200 −0.0000 0.0006 | 0.04 | 0.525 | 27 |
| 123 | O 21 | 0.0039 −0.0005 0.0196 | 0.89 | 4.574 | 40 |
| 124 | O 23 | −0.0074 0.0185 −0.0007 | 0.52 | 1.608 | 24 |
| 125 | O 23 | 0.0200 −0.0000 0.0006 | 0.28 | 1.900 | 27 |
| 126 | O 23 | 0.0039 −0.0005 0.0196 | 13.15 | 66.835 | 27 |
| 127 | O 25 | −0.0074 0.0185 −0.0007 | 3.38 | 16.999 | 27 |
| 128 | O 25 | 0.0200 −0.0000 0.0006 | 1.28 | 6.613 | 27 |
| 129 | O 25 | 0.0039 −0.0005 0.0196 | 1.37 | 7.305 | 27 |
| 130 | O 27 | −0.0074 0.0185 −0.0007 | 1.66 | 8.044 | 27 |
| 131 | O 27 | 0.0200 −0.0000 0.0006 | 1.62 | 7.785 | 27 |
| 132 | O 27 | 0.0039 −0.0005 0.0196 | 2.14 | 10.283 | 27 |
| 133 | O 29 | −0.0074 0.0185 −0.0007 | 1.60 | 8.429 | 27 |
| 134 | O 29 | 0.0200 −0.0000 0.0006 | 1.57 | 7.987 | 26 |
| 135 | O 29 | 0.0039 −0.0005 0.0196 | 2.19 | 11.143 | 24 |
| 136 | O 31 | −0.0074 0.0185 −0.0007 | 0.90 | 4.583 | 27 |
| 137 | O 31 | 0.0200 −0.0000 0.0006 | 2.19 | 10.654 | 27 |
| 138 | O 31 | 0.0039 −0.0005 0.0196 | 1.42 | 7.571 | 27 |
| 139 | O 33 | −0.0074 0.0185 −0.0007 | 0.84 | 4.550 | 24 |
| 140 | O 33 | 0.0200 −0.0000 0.0006 | 2.27 | 11.709 | 27 |
| 141 | O 33 | 0.0039 −0.0005 0.0196 | 1.75 | 9.033 | 27 |
| 142 | O 35 | −0.0074 0.0185 −0.0007 | 8.28 | 39.822 | 40 |
| 143 | O 35 | 0.0200 −0.0000 0.0006 | 0.07 | 1.100 | 27 |
| 144 | O 35 | 0.0039 −0.0005 0.0196 | 5.50 | 27.351 | 40 |
| 145 | O 37 | −0.0074 0.0185 −0.0007 | 0.89 | 3.933 | 27 |
| 146 | O 37 | 0.0200 −0.0000 0.0006 | 0.77 | 3.905 | 27 |
| 147 | O 37 | 0.0039 −0.0005 0.0196 | 9.96 | 49.977 | 40 |
| 148 | O 39 | −0.0074 0.0185 −0.0007 | 0.86 | 4.712 | 27 |
| 149 | O 39 | 0.0200 −0.0000 0.0006 | 0.94 | 4.896 | 40 |
| 150 | O 39 | 0.0039 −0.0005 0.0196 | 11.21 | 55.954 | 40 |
| 151 | O 41 | −0.0074 0.0185 −0.0007 | 8.32 | 43.407 | 26 |
| 152 | O 41 | 0.0200 −0.0000 0.0006 | 0.56 | 1.835 | 27 |
| 153 | O 41 | 0.0039 −0.0005 0.0196 | 5.44 | 26.876 | 40 |
| 154 | O 43 | −0.0074 0.0185 −0.0007 | 3.40 | 16.686 | 27 |
| 155 | O 43 | 0.0200 −0.0000 0.0006 | 1.39 | 6.603 | 26 |
| 156 | O 43 | 0.0039 −0.0005 0.0196 | 1.43 | 7.002 | 24 |
| 157 | Xe 45 | −0.0074 0.0185 −0.0007 | 0.09 | 0.475 | 27 |
| 158 | Xe 45 | 0.0200 −0.0000 0.0006 | 0.14 | 0.714 | 27 |
| 159 | Xe 45 | 0.0039 −0.0005 0.0196 | 0.15 | 0.632 | 27 |
| 160 | Xe 47 | −0.0074 0.0185 −0.0007 | 0.13 | 0.756 | 27 |
| 161 | Xe 47 | 0.0200 −0.0000 0.0006 | 0.02 | 0.318 | 27 |
| 162 | Xe 47 | 0.0039 −0.0005 0.0196 | 0.25 | 0.627 | 27 |
| 163 | Pb 49 | −0.0074 0.0185 −0.0007 | 3.99 | 20.132 | 27 |
| 164 | Pb 49 | 0.0200 −0.0000 0.0006 | 4.10 | 20.550 | 27 |
| 165 | Pb 49 | 0.0039 −0.0005 0.0196 | 4.49 | 22.295 | 27 |
| 166 | Pb 51 | −0.0074 0.0185 −0.0007 | 2.21 | 10.634 | 27 |
| 167 | Pb 51 | 0.0200 −0.0000 0.0006 | 1.41 | 7.051 | 27 |
| 168 | Pb 51 | 0.0039 −0.0005 0.0196 | 3.01 | 14.662 | 24 |
| 169 | Pb 53 | −0.0074 0.0185 −0.0007 | 1.18 | 5.917 | 27 |
| 170 | Pb 53 | 0.0200 −0.0000 0.0006 | 1.54 | 7.275 | 27 |
| 171 | Pb 53 | 0.0039 −0.0005 0.0196 | 2.40 | 12.224 | 27 |
| 172 | Pb 55 | −0.0074 0.0185 −0.0007 | 3.83 | 19.085 | 27 |
| 173 | Pb 55 | 0.0200 −0.0000 0.0006 | 5.02 | 25.144 | 27 |
| 174 | Pb 55 | 0.0039 −0.0005 0.0196 | 3.41 | 17.203 | 24 |
| 175 | Pb 57 | −0.0074 0.0185 −0.0007 | 1.08 | 5.385 | 27 |
| 176 | Pb 57 | 0.0200 −0.0000 0.0006 | 1.34 | 6.864 | 27 |
| 177 | Pb 57 | 0.0039 −0.0005 0.0196 | 2.67 | 12.852 | 27 |
| 178 | Pb 59 | −0.0074 0.0185 −0.0007 | 2.19 | 10.907 | 27 |
| 179 | Pb 59 | 0.0200 −0.0000 0.0006 | 1.35 | 6.850 | 27 |
| 180 | Pb 59 | 0.0039 −0.0005 0.0196 | 2.51 | 13.483 | 27 |

## The run that the report quotes

```
DAV:  21    -0.105763885225E+04   -0.21090E-04   -0.95215E-05 14632   0.571E-02    0.210E-02
DAV:  22    -0.105763884025E+04    0.12002E-04   -0.20270E-05 12696   0.306E-02    0.135E-02
DAV:  23    -0.105763883270E+04    0.75477E-05   -0.17397E-05 12608   0.241E-02    0.683E-03
DAV:  24    -0.105763882874E+04    0.39593E-05   -0.89925E-06  9872   0.172E-02    0.441E-03
DAV:  25    -0.105763882690E+04    0.18457E-05   -0.19000E-06  6856   0.132E-02    0.313E-03
DAV:  26    -0.105763882410E+04    0.28030E-05   -0.19485E-06  7128   0.134E-02    0.193E-03
DAV:  27    -0.105763882391E+04    0.18522E-06   -0.19065E-06  6240   0.110E-02
   1 F= -.10576388E+04 E0= -.10576388E+04  d E =-.169917E-18  mag=    16.0000
```

```
  FREE ENERGIE OF THE ION-ELECTRON SYSTEM (eV)
  ---------------------------------------------------
  free  energy   TOTEN  =     -1057.63882391 eV

  energy  without entropy=    -1057.63882391  energy(sigma->0) =    -1057.63882391
 POSITION                                       TOTAL-FORCE (eV/Angst)
 -----------------------------------------------------------------------------------
     -2.69927      0.34585    -13.53815        -0.001657     -0.002158      0.005719
     -8.18561      0.35213    -13.70651        -0.001636     -0.002404      0.006142
     -6.75503     -1.24070    -12.14423        -0.019370     -0.003263     -0.008878
    -12.24137     -1.23442    -12.31259        -0.018479     -0.003309     -0.008946
     -6.75878     -3.57510    -13.57508         0.001749      0.006135      0.002057
     -1.27244     -3.58138    -13.40672         0.002118      0.006058      0.002187
     -5.31504     -5.16846    -12.04563         0.001740     -0.006041      0.002329
    -10.80138     -5.16218    -12.21399         0.001138     -0.005786      0.002055
     -7.04596     -5.55608    -10.98337         0.000295      0.001685     -0.008500
     -1.55962     -5.56236    -10.81502         0.001284      0.001022     -0.008101
     -6.15986     -7.37697     -0.98071        -0.000310      0.000262      0.007157
     -0.67352     -7.38325     -0.81235        -0.000059      0.000497      0.007024
     -5.06892     -1.96953     -0.20324         0.000930     -0.003323      0.000389
      0.41742     -1.97580     -0.03488         0.000156     -0.003361      0.001789
     -9.84069     -6.88739    -11.83456         0.002633     -0.000648     -0.001758
     -4.35435     -6.89367    -11.66620         0.003449     -0.000760     -0.002937
     -4.19181     -4.98183     -8.74007        -0.103159      0.114219     -1.583105
     -9.67815     -4.97555     -8.90842        -0.004652      0.006865     -0.024527
     -3.56820     -1.10772     -7.06090         0.000720      0.018270      0.000013
     -9.05454     -1.10145     -7.22926         0.000553      0.020125      0.000752
     -3.59553     -2.26972     -7.40022         0.003680     -0.016628     -0.000990
     -9.08187     -2.26344     -7.56858         0.004371     -0.016888     -0.001778
     -4.11733     -5.06445     -7.55400         0.107197     -0.116028      1.589356
     -9.59981     -5.05871     -7.70274         0.003086     -0.007359      0.023613
     -4.78151     -0.44778    -12.20995        -0.003434     -0.000857      0.003592
    -10.26785     -0.44151    -12.37831        -0.003964      0.000061      0.003437
     -8.33385     -2.12600    -11.09987         0.000712     -0.001375     -0.005756
     -2.84751     -2.13228    -10.93151         0.001208     -0.000841     -0.003827
     -2.49742     -3.05921     -0.97791        -0.000938      0.002698      0.005173
     -7.98376     -3.05293     -1.14627        -0.001160      0.002810      0.004868
     -3.36964     -6.01948     -0.14102        -0.002385      0.000323      0.004380
      2.11670     -6.02576      0.02734        -0.002527     -0.000017      0.004497
     -5.76040     -3.22823    -11.87592         0.002142      0.002931     -0.000275
    -11.24674     -3.22196    -12.04428         0.000075      0.002514      0.001242
     -6.38493     -0.09549     -8.81799         0.008185     -0.002862     -0.005721
    -11.87127     -0.08921     -8.98635         0.008980     -0.005325     -0.004056
     -7.13213     -6.25168     -6.47384         0.002522     -0.002569      0.013371
     -1.64579     -6.25796     -6.30548         0.001025     -0.002489      0.013616
     -6.82202     -5.88061     -7.58532         0.001927      0.004267     -0.017009
     -1.33568     -5.88689     -7.41696         0.001203      0.005360     -0.016861
     -6.29170     -1.05954     -8.07964        -0.009205      0.004196      0.005665
    -11.77804     -1.05326     -8.24800        -0.009534      0.006184      0.004385
     -8.73930     -4.37689    -13.51451         0.003519     -0.002744      0.000037
     -3.25296     -4.38317    -13.34615         0.003523     -0.002048      0.000132
     -4.36064     -6.72796     -4.25335        -0.000068      0.001526     -0.003386
      1.12571     -6.73424     -4.08499        -0.000043      0.001081     -0.002347
     -6.49008     -3.06035     -5.13054         0.002434      0.001698     -0.007313
     -1.00374     -3.06663     -4.96218         0.003008      0.001722     -0.007381
     -7.94482     -6.27581    -12.80543         0.001306      0.001975     -0.000179
     -2.45847     -6.28209    -12.63707         0.000380      0.002535      0.000334
     -3.88944     -1.68878     -2.02516         0.000209     -0.005214     -0.002233
     -9.37578     -1.68250     -2.19352         0.000734     -0.005226     -0.002580
     -3.52137      0.15681    -10.37890        -0.002546     -0.000586      0.002781
     -9.00771      0.16308    -10.54726        -0.004150     -0.004873      0.001887
     -4.01557     -2.41237    -12.77543         0.000108     -0.001213      0.001140
     -9.50191     -2.40609    -12.94379         0.001352     -0.000397      0.003369
     -7.29399     -5.32698     -1.72805         0.002847      0.001201     -0.004508
     -1.80765     -5.33325     -1.55969         0.002752      0.001046     -0.004437
     -6.95699     -3.52884    -10.06736        -0.002725      0.004546      0.007952
     -1.47064     -3.53511     -9.89900         0.006747      0.002782      0.004948
 -----------------------------------------------------------------------------------
    total drift:                               -0.024321      0.005057      0.031328
```

## Frequencies at the wave vectors that the supercell holds, in THz

(0.500, 0.500, 0.000): 0.42 0.46 0.74 0.84 0.88 0.96 1.02 1.17 1.29 1.38 1.47 1.50 1.62 1.72 1.79 1.81 1.92 1.96 2.10 2.16 2.29 2.42 2.48 2.50 2.54 2.68 2.77 2.81 2.85 2.91 3.02 3.15 3.28 3.37 3.41 3.70 3.77 3.86 3.94 3.95 4.09 4.15 4.20 4.67 4.80 5.49 5.95 6.23 6.44 6.89 7.05 7.17 7.86 7.90 8.15 8.33 8.54 8.67 9.37 9.67 10.24 10.55 10.84 11.13 11.33 11.46 11.52 11.75 11.86 12.12 12.31 12.56 12.63 13.33 13.55 13.61 13.78 14.84 15.05 15.34 15.85 16.76 16.82 18.11 18.34 19.19 45.24 46.79 47.30 47.37

Further known sources of error: the PAW files or their frozen cores; the phonons' missing dipole–dipole term.
